# Searches of neighbouring compositions: Pd2SCl6

DFT here is VASP in r²SCAN+rVV10. “The potential” is a learned interatomic potential.

PdSCl2, as DFT relaxed it:
C2; a 15.223, b 3.369, c 14.182, α 90.0, β 104.6, γ 90.0
Pd 4c 0.542 0.920 0.903
Pd 4c 0.582 0.425 0.598
S 4c 0.661 0.925 0.550
S 4c 0.645 0.420 0.943
Cl 4c 0.792 0.919 0.168
Cl 4c 0.718 0.425 0.344
Cl 4c 0.927 0.920 0.863
Cl 4c 0.995 0.425 0.653
Pd has 4 S/Cl at 2.27–2.39 Å; S–Cl contacts of 2.05 Å.

The relaxation of PdSCl2 on the coarser k-mesh, printed by the script:
step   energy/eV  volume/Å³  force/(eV/Å)  pressure/GPa  cycles
   1  -169.78516     349.88        0.3358         1.124       9
   2  -169.77996    356.918        0.3322         0.756      12
   3  -169.82869    350.762        0.0246         0.106      14
   4  -169.82874    352.007        0.0149         0.081      11

VASP's OSZICAR for PdSCl2, on the final 7×3×2 k-mesh:
       N       E                     dE             d eps       ncg     rms          rms(c)
DAV:   1    -0.169879315919E+03   -0.16988E+03   -0.35339E+00  5404   0.104E+01    0.305E+00
DAV:   2    -0.169842153572E+03    0.37162E-01   -0.27556E-01  6648   0.491E+00    0.193E+00
DAV:   3    -0.169840051435E+03    0.21021E-02   -0.66971E-02  6777   0.240E+00    0.932E-01
DAV:   4    -0.169840373049E+03   -0.32161E-03   -0.15360E-02  6632   0.122E+00    0.282E-01
DAV:   5    -0.169840279909E+03    0.93140E-04   -0.22574E-03  7000   0.300E-01    0.120E-01
DAV:   6    -0.169840246589E+03    0.33320E-04   -0.39134E-04  6680   0.145E-01    0.751E-02
DAV:   7    -0.169840251051E+03   -0.44627E-05   -0.14127E-04  7150   0.884E-02    0.237E-02
DAV:   8    -0.169840251887E+03   -0.83611E-06   -0.15144E-05  3616   0.443E-02
   1 F= -.16984025E+03 E0= -.16984025E+03  d E =-.556789E-24

Pd3S4Cl4, as DFT relaxed it:
P1; a 6.312, b 6.707, c 12.415, α 76.6, β 78.4, γ 75.4
Pd 0.933 0.869 0.105
Pd 0.512 0.441 0.597
Pd 0.509 0.332 0.873
Pd 0.933 0.368 0.106
Pd 0.511 0.942 0.595
Pd 0.508 0.831 0.874
S 0.258 0.124 0.914
S 0.186 0.570 0.078
S 0.201 0.148 0.371
S 0.749 0.659 0.538
S 0.254 0.629 0.902
S 0.187 0.065 0.090
S 0.769 0.142 0.569
S 0.877 0.188 0.392
Cl 0.653 0.676 0.125
Cl 0.782 0.541 0.816
Cl 0.285 0.436 0.357
Cl 0.243 0.229 0.656
Cl 0.654 0.170 0.142
Cl 0.789 0.028 0.842
Cl 0.724 0.732 0.368
Cl 0.231 0.744 0.627
Pd has 4 S/Cl at 2.26–2.39 Å; S–S contacts of 1.97–2.14 Å; S–Cl contacts of 2.07–2.09 Å.

The relaxation of Pd3S4Cl4 on the coarser k-mesh, printed by the script:
step   energy/eV  volume/Å³  force/(eV/Å)  pressure/GPa  cycles
   1  -245.37785    486.189        0.3421         1.081       9
   2  -245.37086     495.96         0.337         0.727      13
   3  -245.44256    487.121         0.045         0.181      13
   4  -245.44433    488.833        0.0352         0.083      12

VASP's OSZICAR for Pd3S4Cl4, on the final 4×4×2 k-mesh:
       N       E                     dE             d eps       ncg     rms          rms(c)
DAV:   1    -0.245539952778E+03   -0.24554E+03   -0.47341E+00  7568   0.134E+01    0.378E+00
DAV:   2    -0.245424601645E+03    0.11535E+00   -0.63709E-01  8192   0.111E+01    0.236E+00
DAV:   3    -0.245422548851E+03    0.20528E-02   -0.12172E-01  7858   0.339E+00    0.144E+00
DAV:   4    -0.245424620870E+03   -0.20720E-02   -0.34592E-02  8576   0.871E-01    0.544E-01
DAV:   5    -0.245424549085E+03    0.71785E-04   -0.73650E-03  9424   0.892E-01    0.141E-01
DAV:   6    -0.245424381064E+03    0.16802E-03   -0.15052E-03  8544   0.375E-01    0.971E-02
DAV:   7    -0.245424401105E+03   -0.20041E-04   -0.47387E-04  8476   0.102E-01    0.478E-02
DAV:   8    -0.245424402071E+03   -0.96605E-06   -0.38544E-05  6744   0.683E-02
   1 F= -.24542440E+03 E0= -.24542440E+03  d E =-.376806E-44

Pd2S3Cl2, as DFT relaxed it:
P21/m; a 3.386, b 13.276, c 6.963, α 90.0, β 104.1, γ 90.0
Pd 4f 0.457 0.627 0.907
S 2e 0.241 0.250 0.489
S 4f 0.844 0.878 0.682
Cl 4f 0.919 0.116 0.844
Pd has 4 S/Cl at 2.28–2.39 Å; S–S contacts of 2.05 Å.

The relaxation of Pd2S3Cl2 on the coarser k-mesh, printed by the script:
step   energy/eV  volume/Å³  force/(eV/Å)  pressure/GPa  cycles
   1  -160.51322    299.325        0.2491         1.235      10
   2  -160.51525    305.347        0.2569         0.831      11
   3  -160.53399    303.526        0.0178         0.059      12
   4    -160.534     303.59        0.0072           0.1      13

VASP's OSZICAR for Pd2S3Cl2, on the final 7×4×2 k-mesh:
       N       E                     dE             d eps       ncg     rms          rms(c)
DAV:   1    -0.160525573846E+03   -0.16053E+03   -0.29443E+00  5420   0.991E+00    0.270E+00
DAV:   2    -0.160534510986E+03   -0.89371E-02   -0.21914E-01  8696   0.360E+00    0.192E+00
DAV:   3    -0.160534806303E+03   -0.29532E-03   -0.24858E-02  8153   0.130E+00    0.928E-01
DAV:   4    -0.160535493787E+03   -0.68748E-03   -0.36300E-03  9136   0.502E-01    0.232E-01
DAV:   5    -0.160535427691E+03    0.66096E-04   -0.69750E-04  8376   0.316E-01    0.753E-02
DAV:   6    -0.160535434686E+03   -0.69949E-05   -0.12513E-04  7536   0.884E-02    0.206E-02
DAV:   7    -0.160535433659E+03    0.10275E-05   -0.12817E-05  4768   0.264E-02
   1 F= -.16053543E+03 E0= -.16053543E+03  d E =-.267907E-25

Pd3S2Cl8, as DFT relaxed it:
P1; a 6.729, b 7.243, c 7.645, α 75.6, β 64.7, γ 76.8
Pd 0.430 0.124 0.522
Pd 0.428 0.127 0.023
Pd 0.926 0.126 0.526
S 0.077 0.708 0.982
S 0.886 0.515 0.134
Cl 0.686 0.904 0.622
Cl 0.692 0.300 0.771
Cl 0.580 0.606 0.110
Cl 0.216 0.171 0.841
Cl 0.642 0.073 0.204
Cl 0.233 0.671 0.687
Cl 0.171 0.344 0.427
Cl 0.159 0.957 0.275
Pd has 4 Cl at 2.31 Å; S–Cl contacts of 2.09–2.10 Å; S–S contacts of 1.93 Å.

The relaxation of Pd3S2Cl8 on the coarser k-mesh, printed by the script:
step   energy/eV  volume/Å³  force/(eV/Å)  pressure/GPa  cycles
   1  -131.78898    324.182        0.3795         0.815       9
   2  -131.78542    330.698        0.3749         0.563      12
   3  -131.81933    322.974        0.0505         0.151      12
   4  -131.82027    323.151        0.0134         0.086      12

VASP's OSZICAR for Pd3S2Cl8, on the final 4×4×4 k-mesh:
       N       E                     dE             d eps       ncg     rms          rms(c)
DAV:   1    -0.131820835746E+03   -0.13182E+03   -0.24870E+00  6364   0.104E+01    0.253E+00
DAV:   2    -0.131818630056E+03    0.22057E-02   -0.21433E-01 10008   0.436E+00    0.182E+00
DAV:   3    -0.131819448879E+03   -0.81882E-03   -0.23234E-02  8722   0.184E+00    0.108E+00
DAV:   4    -0.131820754397E+03   -0.13055E-02   -0.12450E-02  8584   0.675E-01    0.171E-01
DAV:   5    -0.131820420895E+03    0.33350E-03   -0.24093E-03  8424   0.541E-01    0.107E-01
DAV:   6    -0.131820428513E+03   -0.76179E-05   -0.56549E-04  8160   0.144E-01    0.654E-02
DAV:   7    -0.131820417645E+03    0.10868E-04   -0.10112E-04  8648   0.103E-01    0.209E-02
DAV:   8    -0.131820421346E+03   -0.37008E-05   -0.59820E-06  4736   0.351E-02
   1 F= -.13182042E+03 E0= -.13182042E+03  d E =-.414018E-16

PdSCl, as DFT relaxed it:
P-1; a 3.361, b 6.397, c 6.583, α 66.9, β 89.9, γ 74.9
Pd 2i 0.075 0.852 0.769
S 2i 0.465 0.071 0.826
Cl 2i 0.305 0.390 0.291
Pd has 4 S/Cl at 2.28–2.39 Å; S–S contacts of 2.10 Å.

The relaxation of PdSCl on the coarser k-mesh, printed by the script:
step  energy/eV  volume/Å³  force/(eV/Å)  pressure/GPa  cycles
   1  -72.44263    141.709        0.1646        -1.361       9
   2   -72.4685    138.888         0.168        -1.244      13
   3   -72.5145     134.31        0.1524        -1.006      11
   4  -72.55536    129.611        0.1308        -0.642      12
   5   -72.5772    125.012        0.0852        -0.016      12
   6  -72.57828    124.985        0.0335          0.07      11
   7  -72.57931    125.198        0.0258         0.003      11
   8  -72.57956    124.904        0.0097         0.099      10

VASP's OSZICAR for PdSCl, on the final 7×4×4 k-mesh:
       N       E                     dE             d eps       ncg     rms          rms(c)
DAV:   1    -0.725735395975E+02   -0.72574E+02   -0.13177E+00  6332   0.999E+00    0.188E+00
DAV:   2    -0.725750723929E+02   -0.15328E-02   -0.60655E-02  8648   0.251E+00    0.120E+00
DAV:   3    -0.725757114833E+02   -0.63909E-03   -0.66625E-03  8168   0.715E-01    0.403E-01
DAV:   4    -0.725758972531E+02   -0.18577E-03   -0.79271E-04  8656   0.254E-01    0.604E-02
DAV:   5    -0.725758978663E+02   -0.61316E-06   -0.96994E-05  7620   0.894E-02    0.280E-02
DAV:   6    -0.725759026272E+02   -0.47609E-05   -0.21702E-05  7904   0.547E-02    0.149E-02
DAV:   7    -0.725759035281E+02   -0.90094E-06   -0.26957E-06  4916   0.200E-02
   1 F= -.72575904E+02 E0= -.72575904E+02  d E =-.765965E-16

SCl, as DFT relaxed it:
Fdd2; a 17.053, b 21.245, c 4.661, α 90.0, β 90.0, γ 90.0
S 16b 0.679 0.933 0.994
S 16b 0.769 0.907 0.209
Cl 16b 0.616 0.999 0.243
Cl 16b 0.733 0.834 0.486
S–S contacts of 1.92 Å; S–Cl contacts of 2.10 Å.

The relaxation of SCl on the coarser k-mesh, printed by the script:
step   energy/eV  volume/Å³  force/(eV/Å)  pressure/GPa  cycles
   1  -112.50338    475.196        0.0711        -0.713       8
   2  -112.54498    465.755        0.0706        -0.618       9
   3  -112.62907    444.126        0.0471        -0.327      11
   4  -112.66344    425.811        0.0406         0.044       9
   5  -112.66472    422.154        0.0154         0.085      10

VASP's OSZICAR for SCl, on the final 5×3×2 k-mesh:
       N       E                     dE             d eps       ncg     rms          rms(c)
DAV:   1    -0.112680996747E+03   -0.11268E+03   -0.27257E+00  2418   0.751E+00    0.292E+00
DAV:   2    -0.112666322258E+03    0.14674E-01   -0.83289E-02  2832   0.114E+00    0.178E+00
DAV:   3    -0.112664660392E+03    0.16619E-02   -0.31883E-02  2802   0.610E-01    0.307E-01
DAV:   4    -0.112664677387E+03   -0.16995E-04   -0.31887E-03  2864   0.224E-01    0.103E-01
DAV:   5    -0.112664665529E+03    0.11858E-04   -0.52867E-04  3002   0.775E-02    0.596E-02
DAV:   6    -0.112664675086E+03   -0.95568E-05   -0.64777E-05  2944   0.350E-02    0.184E-02
DAV:   7    -0.112664680607E+03   -0.55213E-05   -0.15020E-05  2416   0.162E-02    0.657E-03
DAV:   8    -0.112664679549E+03    0.10585E-05   -0.23320E-06  1648   0.630E-03
   1 F= -.11266468E+03 E0= -.11266468E+03  d E =-.789811E-18

PdS2, as DFT relaxed it:
P21/c; a 3.977, b 5.452, c 5.556, α 90.0, β 107.6, γ 90.0
Pd 2b 0.500 0.000 0.000
S 4e 0.334 0.896 0.354
Pd has 4 S at 2.33 Å; S–S contacts of 2.09 Å.

The relaxation of PdS2 on the coarser k-mesh, printed by the script:
step  energy/eV  volume/Å³  force/(eV/Å)  pressure/GPa  cycles
   1  -75.12876    148.477        0.1062        -1.011      10
   2  -75.16302    145.509        0.1124        -0.991      11
   3  -75.22263    140.837        0.1285        -0.966      10
   4   -75.2854    136.189        0.1584        -0.881      11
   5  -75.34849     131.57        0.1993        -0.676      11
   6  -75.40715    127.219        0.2275        -0.418      13
   7  -75.45685    123.204        0.2439        -0.097      10
   8  -75.49454    119.533        0.2418         0.299      12
   9  -75.51735    116.199        0.2009          0.66      12
  10  -75.52332    114.113         0.081          0.64      12
  11  -75.52476     114.77         0.032         0.285      12
  12   -75.5251    114.876        0.0063         0.117      10

VASP's OSZICAR for PdS2, on the final 6×4×5 k-mesh:
       N       E                     dE             d eps       ncg     rms          rms(c)
DAV:   1    -0.755374416384E+02   -0.75537E+02   -0.13439E+00  6080   0.914E+00    0.212E+00
DAV:   2    -0.755202054924E+02    0.17236E-01   -0.14977E-01  6928   0.605E+00    0.136E+00
DAV:   3    -0.755172683118E+02    0.29372E-02   -0.23982E-02  6856   0.233E+00    0.834E-01
DAV:   4    -0.755177253269E+02   -0.45702E-03   -0.39224E-03  6856   0.555E-01    0.260E-01
DAV:   5    -0.755177621185E+02   -0.36792E-04   -0.73930E-04  6896   0.383E-01    0.683E-02
DAV:   6    -0.755177330672E+02    0.29051E-04   -0.11280E-04  6928   0.160E-01    0.229E-02
DAV:   7    -0.755177351571E+02   -0.20899E-05   -0.17888E-05  5772   0.294E-02    0.490E-03
DAV:   8    -0.755177337893E+02    0.13678E-05   -0.11369E-06  3064   0.142E-02
   1 F= -.75517734E+02 E0= -.75517734E+02  d E =-.616936E-11

PdS6Cl2, as DFT relaxed it:
P21/c; a 4.178, b 7.928, c 12.346, α 90.0, β 97.5, γ 90.0
Pd 2b 0.500 0.500 0.500
S 4e 0.359 0.888 0.362
S 4e 0.453 0.626 0.130
S 4e 0.346 0.278 0.005
Cl 4e 0.890 0.477 0.651
Pd has 4 S/Cl at 2.30–2.32 Å; S–S contacts of 2.04–2.12 Å.

The relaxation of PdS6Cl2 on the coarser k-mesh, printed by the script:
step   energy/eV  volume/Å³  force/(eV/Å)  pressure/GPa  cycles
   1  -163.09842    436.847        0.2178        -0.524       9
   2  -163.15158    428.141        0.2195         -0.29      11
   3  -163.20464    421.823        0.1807        -0.205      11
   4  -163.24546    414.651        0.1341        -0.057      11
   5  -163.26916    407.448        0.0552         0.073      11
   6  -163.26708    404.527         0.052         0.195      10
   7  -163.27128    405.519        0.0116         0.095      12

VASP's OSZICAR for PdS6Cl2, on the final 6×3×2 k-mesh:
       N       E                     dE             d eps       ncg     rms          rms(c)
DAV:   1    -0.163635696244E+03   -0.16364E+03   -0.39182E+00  4472   0.182E+01    0.445E+00
DAV:   2    -0.163291330379E+03    0.34437E+00   -0.12219E+00  4664   0.168E+01    0.241E+00
DAV:   3    -0.163288146720E+03    0.31837E-02   -0.21183E-01  4512   0.472E+00    0.160E+00
DAV:   4    -0.163289692873E+03   -0.15462E-02   -0.61670E-02  4768   0.136E+00    0.820E-01
DAV:   5    -0.163288901133E+03    0.79174E-03   -0.77009E-03  5104   0.114E+00    0.155E-01
DAV:   6    -0.163288833194E+03    0.67939E-04   -0.24581E-03  4544   0.360E-01    0.845E-02
DAV:   7    -0.163288833848E+03   -0.65384E-06   -0.31941E-04  4536   0.859E-02    0.272E-02
DAV:   8    -0.163288835823E+03   -0.19747E-05   -0.15565E-05  2424   0.307E-02
   1 F= -.16328884E+03 E0= -.16328884E+03  d E =-.815193E-13

The lowest states of the two searches for Pd3SCl10, in the potential:
group  atoms  Å³/atom  meV/atom
P21       28    24.59       0.0
P1        56    24.53       3.6
P1        56    25.19      10.1
P1        56    24.86      11.0
P1        28    25.14      11.1
P1        56    25.04      11.3
P1        14    25.20      12.0
P1        56    25.25      12.0
P-1       56    24.92      12.6
P1        56    25.03      12.6
P-1       56    24.92      12.7
P-1       28    25.21      13.2

The lowest of them:
P21; a 6.607, b 8.532, c 12.228, α 90.0, β 92.5, γ 90.0
Pd 2a 0.047 0.641 0.125
Pd 2a 0.943 0.061 0.628
Pd 2a 0.453 0.100 0.754
S 2a 0.626 0.714 0.741
Cl 2a 0.894 0.657 0.808
Cl 2a 0.267 0.027 0.900
Cl 2a 0.743 0.441 0.360
Cl 2a 0.553 0.150 0.140
Cl 2a 0.566 0.542 0.637
Cl 2a 0.159 0.478 0.993
Cl 2a 0.821 0.841 0.545
Cl 2a 0.052 0.284 0.725
Cl 2a 0.357 0.764 0.134
Cl 2a 0.631 0.174 0.604
Pd has 4 Cl at 2.27–2.34 Å; S–Cl contacts of 1.97–2.00 Å.

The lowest states of the two searches for Pd3S2Cl8, in the potential:
group  atoms  Å³/atom  meV/atom
P1        13    24.94       0.0
P1        13    24.92       0.0
P1        13    25.49       1.3
P1        13    25.51       1.3
P1        13    25.30       1.6
P1        13    25.32       1.6
P1        52    25.49       3.4
P1        26    25.56       3.7
P1        52    25.46       3.8
P1        13    26.29       4.0
P1        13    26.43       4.3
P1        13    25.82       4.3

The lowest of them:
P1; a 6.709, b 7.378, c 7.532, α 76.3, β 64.4, γ 77.9
Pd 0.430 0.123 0.522
Pd 0.429 0.126 0.022
Pd 0.927 0.125 0.525
S 0.077 0.711 0.984
S 0.881 0.517 0.139
Cl 0.681 0.910 0.621
Cl 0.690 0.301 0.766
Cl 0.583 0.609 0.109
Cl 0.213 0.169 0.844
Cl 0.647 0.077 0.199
Cl 0.230 0.667 0.691
Cl 0.177 0.336 0.425
Cl 0.164 0.954 0.278
Pd has 4 Cl at 2.29–2.31 Å; S–Cl contacts of 2.06–2.07 Å; S–S contacts of 1.95 Å.

The lowest states of the two searches for PdSCl2, in the potential:
group  atoms  Å³/atom  meV/atom
C2        16    21.87       0.0
P1        16    21.89       0.1
C2/m       8    21.77       1.0
P-1        8    22.51       1.0
P-1        8    22.51       1.0
P21/m     16    21.92       2.0
P-1        8    21.96       2.8
P-1        8    21.97       2.8
P-1       24    22.06       2.9
P21/m     16    21.98       3.3
P1        32    22.48       4.2
C2/m       8    22.02       4.6

The lowest of them:
C2; a 15.122, b 3.357, c 14.225, α 90.0, β 104.3, γ 90.0
Pd 4c 0.543 0.920 0.903
Pd 4c 0.585 0.425 0.598
S 4c 0.666 0.925 0.551
S 4c 0.647 0.420 0.944
Cl 4c 0.790 0.918 0.167
Cl 4c 0.716 0.425 0.342
Cl 4c 0.931 0.920 0.863
Cl 4c 0.997 0.425 0.648
Pd has 4 S/Cl at 2.27–2.36 Å; S–Cl contacts of 2.03–2.04 Å.

The lowest states of the two searches for Pd4S3Cl10, in the potential:
group  atoms  Å³/atom  meV/atom
P1        34    25.34       0.0
P1        34    25.25       0.5
P1        34    25.83       0.6
P1        34    25.15       0.6
P1        34    24.48       0.6
P1        34    25.27       0.7
P1        34    25.03       1.2
P1        34    25.23       1.4
P1        34    25.55       1.4
P1        34    25.39       2.0
P1        34    25.19       3.3
P1        34    24.60       3.9

The lowest of them:
P1; a 6.631, b 12.142, c 12.353, α 115.8, β 91.1, γ 103.7
Pd 0.844 0.742 0.597
Pd 0.876 0.329 0.270
Pd 0.446 0.898 0.398
Pd 0.313 0.154 0.930
Pd 0.344 0.742 0.599
Pd 0.377 0.328 0.269
Pd 0.946 0.897 0.398
Pd 0.813 0.153 0.929
S 0.620 0.762 0.866
S 0.696 0.596 0.783
S 0.469 0.458 0.794
S 0.147 0.785 0.994
S 0.166 0.634 0.007
S 0.587 0.230 0.317
Cl 0.670 0.817 0.048
Cl 0.587 0.216 0.839
Cl 0.159 0.883 0.706
Cl 0.096 0.251 0.349
Cl 0.217 0.422 0.674
Cl 0.129 0.746 0.343
Cl 0.525 0.061 0.992
Cl 0.765 0.049 0.453
Cl 0.529 0.600 0.493
Cl 0.171 0.433 0.213
Cl 0.208 0.935 0.167
Cl 0.100 0.245 0.866
Cl 0.663 0.894 0.655
Cl 0.875 0.548 0.033
Cl 0.628 0.318 0.502
Cl 0.630 0.753 0.294
Cl 0.035 0.084 0.014
Cl 0.262 0.043 0.501
Cl 0.027 0.590 0.543
Cl 0.657 0.407 0.192
Pd has 4 S/Cl at 2.24–2.35 Å; S–S contacts of 1.94–2.03 Å; S–Cl contacts of 2.04–2.07 Å.

The lowest states of the two searches for Pd2S3Cl2, in the potential:
group  atoms  Å³/atom  meV/atom
P21/m     14    21.38       0.0
Cm         7    21.22       2.4
Pnma      28    21.27       3.3
P21/m     14    21.36       7.8
P1        28    21.64      12.0
Cm        21    21.55      12.3
P1        28    21.82      13.6
P1        28    21.86      13.9
Cm        14    21.63      16.6
P1        14    21.85      20.0
P1        14    21.85      20.1
P1        14    21.86      20.1

The lowest of them:
P-1; a 3.371, b 6.919, c 13.230, α 90.0, β 90.0, γ 75.9
Pd 2i 0.044 0.404 0.627
Pd 2i 0.043 0.404 0.873
S 2i 0.257 0.996 0.250
S 2i 0.657 0.176 0.878
S 2i 0.657 0.177 0.622
Cl 2i 0.580 0.349 0.116
Cl 2i 0.580 0.349 0.384
Pd has 4 S/Cl at 2.27–2.37 Å; S–S contacts of 2.05 Å.

The lowest states of the two searches for Pd3S4Cl4, in the potential:
group  atoms  Å³/atom  meV/atom
P1        22    22.10       0.0
P1        22    22.55       1.9
P1        22    22.55       3.8
P1        22    22.46       4.0
P1        22    22.96       4.4
P1        22    22.90       6.7
P1        22    23.38       7.4
P1        22    23.29       9.1
P1        22    22.50       9.2
P1        22    23.35       9.4
P1        22    23.94      12.7
P1        22    23.36      14.2

The lowest of them:
P1; a 6.239, b 6.684, c 12.511, α 77.0, β 78.9, γ 75.1
Pd 0.935 0.871 0.104
Pd 0.514 0.443 0.598
Pd 0.510 0.330 0.873
Pd 0.934 0.371 0.105
Pd 0.513 0.944 0.596
Pd 0.509 0.829 0.873
S 0.254 0.125 0.912
S 0.192 0.571 0.075
S 0.198 0.141 0.370
S 0.754 0.661 0.537
S 0.250 0.629 0.902
S 0.194 0.067 0.086
S 0.775 0.143 0.568
S 0.865 0.187 0.394
Cl 0.657 0.678 0.127
Cl 0.780 0.537 0.818
Cl 0.275 0.429 0.355
Cl 0.248 0.233 0.656
Cl 0.659 0.171 0.143
Cl 0.786 0.026 0.840
Cl 0.712 0.732 0.373
Cl 0.236 0.745 0.630
Pd has 4 S/Cl at 2.27–2.36 Å; S–S contacts of 1.99–2.11 Å; S–Cl contacts of 2.05–2.07 Å.
